# A search for the first reaction for S2: TlPPo3

Its self-consistent runs, the preliminary ones and those for corrections included. Energies and band edges depend on the program, functional, cutoff and k-points. VASP's pressures are less well converged than its energies
| Program | Functional | Cutoff (eV) | Cell | Å³/atom | k-points | Energy (eV) | Pressure (GPa) | Largest force (eV/Å) |
| --- | --- | --- | --- | --- | --- | --- | --- | --- |
| VASP | r2scan+rvv10 (spin) | 500 | Po3 | 38.978 | 9 | −176.42415 |  | 0.1847 |
| VASP | r2scan+rvv10 | 600 | Po3 | 37.831 | 9 | −176.47221 | −0.032 | 0.0028 |
| VASP | r2scan+rvv10 | 600 | Po3 | 37.831 | 31 | −176.51426 | −0.192 | 0.0211 |
| VASP | r2scan+rvv10 (spin) | 500 | Tl8Po8 | 36.729 | 6 | −894.48234 |  | 0.0911 |
| VASP | r2scan+rvv10 | 600 | Tl8Po8 | 35.153 | 6 | −894.75648 | 0.026 | 0.0119 |
| VASP | r2scan+rvv10 | 600 | Tl8Po8 | 35.153 | 9 | −894.60685 | 0.101 | 0.0178 |
| VASP | r2scan+rvv10 | 600 | Tl8Po8 | 35.153 | 15 | −894.77607 | −0.004 | 0.0655 |
| VASP | r2scan+rvv10 | 600 | Tl8Po8 | 34.894 | 15 | −894.88982 | −0.040 | 0.0138 |
| VASP | r2scan+rvv10 (spin) | 500 | Tl32Po32 | 34.087 | 2 | −3579.14635 |  | 0.5466 |
| VASP | r2scan+rvv10 | 600 | Tl32Po32 | 34.965 | 2 | −3580.08646 | −0.010 | 0.0273 |
| VASP | r2scan+rvv10 | 600 | Tl32Po32 | 34.965 | 6 | −3579.35481 | 0.087 | 0.2055 |
| VASP | r2scan+rvv10 | 600 | Tl32Po32 | 34.965 | 11 | −3579.33018 | 0.112 | 0.1531 |
| VASP | r2scan+rvv10 (spin) | 500 | Po18Tl6 | 37.579 | 5 | −1375.94701 |  | 0.2414 |
| VASP | r2scan+rvv10 | 600 | Po18Tl6 | 36.644 | 6 | −1376.40906 | 0.008 | 0.0216 |
| VASP | r2scan+rvv10 | 600 | Po18Tl6 | 36.644 | 20 | −1375.88115 | 0.282 | 0.1108 |
| VASP | r2scan+rvv10 | 600 | Po18Tl6 | 36.923 | 20 | −1375.96107 | −0.038 | 0.0260 |
| VASP | r2scan+rvv10 (spin) | 500 | Ga2P6 | 17.612 | 8 | −75.95983 |  | 0.2779 |
| VASP | r2scan+rvv10 | 600 | Ga2P6 | 17.514 | 12 | −75.99691 | 0.051 | 0.0132 |
| VASP | r2scan+rvv10 | 600 | Ga2P6 | 17.514 | 58 | −76.08282 | 0.147 | 0.0573 |
| VASP | r2scan+rvv10 (spin) | 500 | Ga1P1 | 20.194 | 10 | −20.81963 |  | 0.0000 |
| VASP | r2scan+rvv10 | 600 | Ga1P1 | 20.194 | 8 | −20.72876 | −0.029 | 0.0000 |
| VASP | r2scan+rvv10 | 600 | Ga1P1 | 20.194 | 29 | −20.86275 | −0.456 | 0.0000 |
| VASP | r2scan+rvv10 (spin) | 500 | Ga2P2 | 20.225 | 10 | −41.63101 |  | 0.0260 |
| VASP | r2scan+rvv10 | 600 | Ga2P2 | 20.152 | 8 | −41.53986 | 0.024 | 0.0051 |
| VASP | r2scan+rvv10 | 600 | Ga2P2 | 20.152 | 30 | −41.68630 | −0.246 | 0.0084 |
| VASP | r2scan+rvv10 (spin) | 500 | Ga2P2 | 20.269 | 10 | −41.11311 |  | 0.0640 |
| VASP | r2scan+rvv10 | 600 | Ga2P2 | 20.173 | 10 | −41.11874 | −0.017 | 0.0066 |
| VASP | r2scan+rvv10 | 600 | Ga2P2 | 20.173 | 35 | −41.12579 | 0.034 | 0.0225 |
| VASP | r2scan+rvv10 (spin) | 500 | Tl2Ga2Po4 | 34.144 | 6 | −364.62910 |  | 0.0319 |
| VASP | r2scan+rvv10 | 600 | Tl2Ga2Po4 | 32.537 | 6 | −364.70475 | −0.017 | 0.0019 |
| VASP | r2scan+rvv10 | 600 | Tl2Ga2Po4 | 32.530 | 6 | −364.70498 | −0.003 | 0.0006 |
| VASP | r2scan+rvv10 | 600 | Tl2Ga2Po4 | 32.530 | 17 | −364.70619 | 0.001 | 0.0245 |
| VASP | r2scan+rvv10 (spin) | 500 | Ga5P3Po3 | 25.750 | 10 | −261.24175 |  | 0.1362 |
| VASP | r2scan+rvv10 | 600 | Ga5P3Po3 | 25.621 | 10 | −261.28800 | 0.062 | 0.0372 |
| VASP | r2scan+rvv10 | 600 | Ga5P3Po3 | 25.621 | 22 | −261.30427 | −0.051 | 0.0583 |
| VASP | r2scan+rvv10 | 600 | Ga5P3Po3 | 25.621 | 42 | −261.30381 | −0.001 | 0.0480 |
| VASP | r2scan+rvv10 (spin) | 500 | Tl4Po2 | 35.729 | 8 | −329.39398 |  | 0.0000 |
| VASP | r2scan+rvv10 | 600 | Tl4Po2 | 33.959 | 8 | −329.45709 | −0.004 | 0.0000 |
| VASP | r2scan+rvv10 | 600 | Tl4Po2 | 33.856 | 8 | −329.45595 | −0.003 | 0.0000 |
| VASP | r2scan+rvv10 | 600 | Tl4Po2 | 33.856 | 32 | −329.47514 | 0.005 | 0.0000 |
| VASP | r2scan+rvv10 (spin) | 500 | Ga6Po6P2 | 29.612 | 8 | −439.66258 |  | 0.1354 |
| VASP | r2scan+rvv10 | 600 | Ga6Po6P2 | 29.368 | 8 | −439.71643 | 0.017 | 0.0242 |
| VASP | r2scan+rvv10 | 600 | Ga6Po6P2 | 29.368 | 33 | −439.76863 | −0.066 | 0.0564 |
| VASP | r2scan+rvv10 (spin) | 500 | Ga2Po5 | 36.096 | 6 | −317.08286 |  | 0.0565 |
| VASP | r2scan+rvv10 | 600 | Ga2Po5 | 33.971 | 6 | −317.16742 | −0.012 | 0.0101 |
| VASP | r2scan+rvv10 | 600 | Ga2Po5 | 33.971 | 18 | −317.18311 | −0.029 | 0.0151 |
| VASP | r2scan+rvv10 (spin) | 500 | Tl8Po20 | 39.662 | 4 | −1598.69313 |  | 0.2154 |
| VASP | r2scan+rvv10 | 600 | Tl8Po20 | 38.019 | 4 | −1599.28463 | −0.014 | 0.0174 |
| VASP | r2scan+rvv10 | 600 | Tl8Po20 | 38.052 | 4 | −1599.28556 | −0.022 | 0.0192 |
| VASP | r2scan+rvv10 | 600 | Tl8Po20 | 38.052 | 10 | −1599.32066 | −0.021 | 0.0332 |
